# Powder patterns and thermal motion: Os5Pd3, polymorph S4

DFT here is VASP in r²SCAN+rVV10.

Os5Pd3 is treated as an alloy, with no charges.

Conventional cell of polymorph S4 at 300 K, from DFT's static cell and the learned potential's expansion by zero-point and thermal motion together
| Space group | a (Å) | b | c | α (°) | β | γ |
| --- | --- | --- | --- | --- | --- | --- |
| P3m1 | 2.739 | 2.739 | 35.326 | 90.0 | 90.0 | 120.0 |

Its highest X-ray peaks from 2θ = 3.1° to 70°, simulated for a wavelength of 1.5406 Å and lines 0.12° wide, each given by the reflection that adds the most at its top, and how far the learned potential's own cell would shift that
| h k l | d (Å) | 2θ (°) | Peak's height (highest = 100) | Shift in 2θ (°) |
| --- | --- | --- | --- | --- |
| 0 0 2 | 17.663 | 5.00 | 15 | 0.00 |
| 1 0 0 | 2.372 | 37.90 | 22 | 0.00 |
| 0 0 16 | 2.208 | 40.84 | 34 | 0.04 |
| 0 1 8 | 2.090 | 43.26 | 100 | 0.01 |
| 1 0 9 | 2.030 | 44.60 | 34 | 0.01 |
| 1 1 0 | 1.369 | 68.46 | 27 | −0.01 |

Mean square displacements in S4 at 300 K, in the learned potential (Å²)
| Pd | Os |
| --- | --- |
| 0.0044 | 0.0019 |

Limits and warnings
Texture, absorption, anomalous scattering and diffuse scattering are left out.
